# A shear to the peak of the stress for F1-1: KRb3Ca6Au2F18

Its self-consistent runs, the preliminary ones and those for corrections included. Energies and band edges depend on the cutoff and k-points, and different programs and functionals share no zero. A gap that is reported also takes in k-points off these meshes
| Program | Functional | Cutoff (eV) | Cell | Å³/atom | k-points | Energy (eV) | Band edges on its mesh (eV) | Pressure (GPa) | Largest force (eV/Å) |
| --- | --- | --- | --- | --- | --- | --- | --- | --- | --- |
| Our DFT code | r2scan+rvv10 | 500 | Rb6K2Ca12Au4F36 | 16.054 | 7 | −126473.01981 | 5.0692 7.8938 | 0.003 | 0.0101 |
| Our DFT code | r2scan+rvv10 | 500 | Rb6K2Ca12Au4F36 | 16.054 | 22 | −126473.01961 | 5.0691 7.8938 | 0.004 | 0.0101 |
| Our DFT code | r2scan+rvv10 | 500 | Rb6K2Ca12Au4F36 | 16.054 | 10 | −126473.01083 | 5.0629 7.8846 | −0.000 | 0.0016 |
| Our DFT code | r2scan+rvv10 | 500 | Rb6K2Ca12Au4F36 | 16.214 | 10 | −126472.98468 | 4.9226 7.7812 | −0.543 | 0.0015 |
| Our DFT code | r2scan+rvv10 | 500 | Rb6K2Ca12Au4F36 | 16.214 | 10 | −126472.98439 | 4.9545 7.7819 | −0.523 | 0.0014 |
| Our DFT code | r2scan+rvv10 | 500 | Rb6K2Ca12Au4F36 | 16.214 | 10 | −126472.98699 | 4.9662 7.7800 | −0.493 | 0.0006 |
| Our DFT code | r2scan+rvv10 | 500 | Rb6K2Ca12Au4F36 | 16.053 | 10 | −126473.01090 | 5.0632 7.8860 | 0.001 | 0.0012 |
| Our DFT code | r2scan+rvv10 | 500 | Rb6K2Ca12Au4F36 | 16.052 | 10 | −126472.86445 | 5.0680 7.8844 | −0.018 | 0.0012 |
| Our DFT code | r2scan+rvv10 | 500 | Rb6K2Ca12Au4F36 | 16.048 | 10 | −126472.86462 | 5.0762 7.8881 | 0.004 | 0.0012 |
| Our DFT code | r2scan+rvv10 | 500 | Rb6K2Ca12Au4F36 | 16.040 | 10 | −126472.39398 | 5.1107 7.9030 | 0.066 | 0.0017 |
| Our DFT code | r2scan+rvv10 | 500 | Rb6K2Ca12Au4F36 | 16.064 | 10 | −126472.39323 | 5.1000 7.8849 | 0.001 | 0.0018 |
| Our DFT code | r2scan+rvv10 | 500 | Rb6K2Ca12Au4F36 | 16.079 | 10 | −126471.67466 | 5.1582 7.9097 | 0.366 | 0.0010 |
| Our DFT code | r2scan+rvv10 | 500 | Rb6K2Ca12Au4F36 | 16.199 | 10 | −126472.42734 | 5.0204 7.7979 | −0.371 | 0.0013 |
| Our DFT code | r2scan+rvv10 | 500 | Rb6K2Ca12Au4F36 | 16.146 | 10 | −126472.43907 | 5.0499 7.8320 | −0.233 | 0.0014 |
| Our DFT code | r2scan+rvv10 | 500 | Rb6K2Ca12Au4F36 | 16.058 | 10 | −126472.44497 | 5.0998 7.8880 | 0.007 | 0.0021 |
| Our DFT code | r2scan+rvv10 | 500 | Rb6K2Ca12Au4F36 | 16.056 | 10 | −126472.66664 | 5.0874 7.8856 | −0.013 | 0.0013 |
| Our DFT code | r2scan+rvv10 | 500 | Rb6K2Ca12Au4F36 | 16.051 | 10 | −126472.66678 | 5.0899 7.8887 | −0.002 | 0.0014 |
| Our DFT code | r2scan+rvv10 | 500 | Rb6K2Ca12Au4F36 | 16.071 | 10 | −126472.05475 | 5.1205 7.8910 | 0.078 | 0.0011 |
| Our DFT code | r2scan+rvv10 | 500 | Rb6K2Ca12Au4F36 | 16.097 | 10 | −126472.05514 | 5.1051 7.8755 | 0.014 | 0.0006 |
| Our DFT code | r2scan+rvv10 | 500 | Rb6K2Ca12Au4F36 | 16.080 | 10 | −126472.23129 | 5.1018 7.8804 | −0.007 | 0.0022 |
| Our DFT code | r2scan+rvv10 | 500 | Rb6K2Ca12Au4F36 | 16.114 | 10 | −126471.86887 | 5.1132 7.8732 | 0.085 | 0.0017 |
| Our DFT code | r2scan+rvv10 | 500 | Rb6K2Ca12Au4F36 | 16.147 | 10 | −126471.87107 | 5.0909 7.8544 | 0.015 | 0.0010 |
